# Phonons of F1-1 in DFT: Rb3SrCaCdCl9

Calculated with VASP (r²SCAN+rVV10) and phonopy.

## The displacements

| Run | Atom | Displacement (Å) | Energy above the undisplaced cell (meV) | Restoring force over displacement (eV/Å²) | Electronic steps |
| --- | --- | --- | --- | --- | --- |
| 1 | Cl 1 | 0.0200 0.0000 −0.0000 | 0.25 | 1.427 | 19 |
| 2 | Cl 1 | 0.0079 0.0184 0.0000 | 0.50 | 2.304 | 20 |
| 3 | Cl 1 | 0.0006 0.0063 0.0190 | 0.83 | 4.107 | 17 |
| 4 | Cl 2 | 0.0200 0.0000 −0.0000 | 1.20 | 6.131 | 16 |
| 5 | Cl 2 | 0.0079 0.0184 0.0000 | 0.40 | 1.895 | 19 |
| 6 | Cl 2 | 0.0006 0.0063 0.0190 | 0.61 | 2.194 | 16 |
| 7 | Cl 3 | 0.0200 0.0000 −0.0000 | 1.25 | 6.189 | 18 |
| 8 | Cl 3 | 0.0079 0.0184 0.0000 | 0.40 | 2.308 | 18 |
| 9 | Cl 3 | 0.0006 0.0063 0.0190 | 0.35 | 1.047 | 20 |
| 10 | Cl 4 | 0.0200 0.0000 −0.0000 | 0.32 | 1.285 | 21 |
| 11 | Cl 4 | 0.0079 0.0184 0.0000 | 1.04 | 5.107 | 5 |
| 12 | Cl 4 | 0.0006 0.0063 0.0190 | 0.92 | 4.020 | 19 |
| 13 | Cl 5 | 0.0200 0.0000 −0.0000 | 0.27 | 1.560 | 17 |
| 14 | Cl 5 | 0.0079 0.0184 0.0000 | 0.22 | 1.837 | 16 |
| 15 | Cl 5 | 0.0006 0.0063 0.0190 | 0.95 | 3.514 | 16 |
| 16 | Cl 6 | 0.0200 0.0000 −0.0000 | 0.31 | 1.991 | 16 |
| 17 | Cl 6 | 0.0079 0.0184 0.0000 | 0.69 | 5.420 | 18 |
| 18 | Cl 6 | 0.0006 0.0063 0.0190 | 0.47 | 3.853 | 16 |
| 19 | Cl 7 | 0.0200 0.0000 −0.0000 | 0.31 | 1.424 | 17 |
| 20 | Cl 7 | 0.0079 0.0184 0.0000 | 0.47 | 1.830 | 18 |
| 21 | Cl 7 | 0.0006 0.0063 0.0190 | 0.74 | 4.070 | 19 |
| 22 | Cl 8 | 0.0200 0.0000 −0.0000 | 0.24 | 1.314 | 15 |
| 23 | Cl 8 | 0.0079 0.0184 0.0000 | 1.38 | 5.256 | 20 |
| 24 | Cl 8 | 0.0006 0.0063 0.0190 | 1.09 | 4.320 | 15 |
| 25 | Cl 9 | 0.0200 0.0000 −0.0000 | 1.23 | 6.280 | 17 |
| 26 | Cl 9 | 0.0079 0.0184 0.0000 | 0.65 | 2.398 | 20 |
| 27 | Cl 9 | 0.0006 0.0063 0.0190 | 0.19 | 1.068 | 18 |
| 28 | Cl 10 | 0.0200 0.0000 −0.0000 | 1.20 | 5.964 | 19 |
| 29 | Cl 10 | 0.0079 0.0184 0.0000 | 0.43 | 1.808 | 19 |
| 30 | Cl 10 | 0.0006 0.0063 0.0190 | 0.69 | 1.712 | 16 |
| 31 | Cl 11 | 0.0200 0.0000 −0.0000 | 0.39 | 1.819 | 17 |
| 32 | Cl 11 | 0.0079 0.0184 0.0000 | 0.97 | 4.969 | 14 |
| 33 | Cl 11 | 0.0006 0.0063 0.0190 | 0.72 | 3.892 | 13 |
| 34 | Cl 12 | 0.0200 0.0000 −0.0000 | 0.56 | 1.646 | 17 |
| 35 | Cl 12 | 0.0079 0.0184 0.0000 | 0.48 | 2.263 | 17 |
| 36 | Cl 12 | 0.0006 0.0063 0.0190 | 0.83 | 3.569 | 20 |
| 37 | Cl 13 | 0.0200 0.0000 −0.0000 | 0.19 | 1.622 | 16 |
| 38 | Cl 13 | 0.0079 0.0184 0.0000 | 0.54 | 2.462 | 15 |
| 39 | Cl 13 | 0.0006 0.0063 0.0190 | 0.59 | 3.809 | 15 |
| 40 | Cl 14 | 0.0200 0.0000 −0.0000 | 1.27 | 6.132 | 16 |
| 41 | Cl 14 | 0.0079 0.0184 0.0000 | 0.23 | 1.841 | 21 |
| 42 | Cl 14 | 0.0006 0.0063 0.0190 | 0.02 | 1.722 | 19 |
| 43 | Cl 15 | 0.0200 0.0000 −0.0000 | 1.15 | 6.093 | 19 |
| 44 | Cl 15 | 0.0079 0.0184 0.0000 | 0.76 | 2.340 | 17 |
| 45 | Cl 15 | 0.0006 0.0063 0.0190 | 0.18 | 0.953 | 20 |
| 46 | Cl 16 | 0.0200 0.0000 −0.0000 | 0.26 | 1.206 | 20 |
| 47 | Cl 16 | 0.0079 0.0184 0.0000 | 0.67 | 5.211 | 16 |
| 48 | Cl 16 | 0.0006 0.0063 0.0190 | 0.55 | 4.044 | 16 |
| 49 | Cl 17 | 0.0200 0.0000 −0.0000 | 0.17 | 1.670 | 20 |
| 50 | Cl 17 | 0.0079 0.0184 0.0000 | 0.18 | 1.954 | 21 |
| 51 | Cl 17 | 0.0006 0.0063 0.0190 | 0.87 | 3.605 | 17 |
| 52 | Cl 18 | 0.0200 0.0000 −0.0000 | 0.31 | 1.672 | 17 |
| 53 | Cl 18 | 0.0079 0.0184 0.0000 | 0.95 | 5.213 | 19 |
| 54 | Cl 18 | 0.0006 0.0063 0.0190 | 0.65 | 3.890 | 13 |
| 55 | Cl 19 | 0.0200 0.0000 −0.0000 | 0.43 | 1.605 | 19 |
| 56 | Cl 19 | 0.0079 0.0184 0.0000 | 0.42 | 1.798 | 16 |
| 57 | Cl 19 | 0.0006 0.0063 0.0190 | 0.53 | 3.470 | 17 |
| 58 | Cl 20 | 0.0200 0.0000 −0.0000 | 0.19 | 1.320 | 15 |
| 59 | Cl 20 | 0.0079 0.0184 0.0000 | 1.13 | 4.501 | 20 |
| 60 | Cl 20 | 0.0006 0.0063 0.0190 | 0.83 | 3.900 | 19 |
| 61 | Cl 21 | 0.0200 0.0000 −0.0000 | 1.25 | 6.002 | 17 |
| 62 | Cl 21 | 0.0079 0.0184 0.0000 | 0.19 | 2.296 | 14 |
| 63 | Cl 21 | 0.0006 0.0063 0.0190 | 0.22 | 1.123 | 5 |
| 64 | Cl 22 | 0.0200 0.0000 −0.0000 | 1.30 | 6.196 | 20 |
| 65 | Cl 22 | 0.0079 0.0184 0.0000 | 0.39 | 1.951 | 16 |
| 66 | Cl 22 | 0.0006 0.0063 0.0190 | 0.21 | 2.075 | 16 |
| 67 | Cl 23 | 0.0200 0.0000 −0.0000 | 0.39 | 1.746 | 18 |
| 68 | Cl 23 | 0.0079 0.0184 0.0000 | 1.35 | 4.900 | 19 |
| 69 | Cl 23 | 0.0006 0.0063 0.0190 | 1.13 | 3.861 | 17 |
| 70 | Cl 24 | 0.0200 0.0000 −0.0000 | 0.32 | 1.475 | 20 |
| 71 | Cl 24 | 0.0079 0.0184 0.0000 | 0.46 | 2.471 | 17 |
| 72 | Cl 24 | 0.0006 0.0063 0.0190 | 0.88 | 4.142 | 14 |
| 73 | Cl 25 | 0.0200 0.0000 −0.0000 | 0.21 | 1.414 | 16 |
| 74 | Cl 25 | 0.0079 0.0184 0.0000 | 0.55 | 2.323 | 17 |
| 75 | Cl 25 | 0.0006 0.0063 0.0190 | 0.48 | 3.839 | 14 |
| 76 | Cl 26 | 0.0200 0.0000 −0.0000 | 1.18 | 6.247 | 17 |
| 77 | Cl 26 | 0.0079 0.0184 0.0000 | 0.21 | 1.949 | 18 |
| 78 | Cl 26 | 0.0006 0.0063 0.0190 | 0.46 | 2.055 | 19 |
| 79 | Cl 27 | 0.0200 0.0000 −0.0000 | 1.11 | 5.878 | 17 |
| 80 | Cl 27 | 0.0079 0.0184 0.0000 | 0.34 | 2.360 | 17 |
| 81 | Cl 27 | 0.0006 0.0063 0.0190 | 0.22 | 0.972 | 16 |
| 82 | Cl 28 | 0.0200 0.0000 −0.0000 | 0.20 | 1.248 | 20 |
| 83 | Cl 28 | 0.0079 0.0184 0.0000 | 0.61 | 5.005 | 19 |
| 84 | Cl 28 | 0.0006 0.0063 0.0190 | 0.58 | 4.062 | 5 |
| 85 | Cl 29 | 0.0200 0.0000 −0.0000 | 0.29 | 1.389 | 17 |
| 86 | Cl 29 | 0.0079 0.0184 0.0000 | 0.33 | 1.821 | 19 |
| 87 | Cl 29 | 0.0006 0.0063 0.0190 | 0.84 | 3.827 | 19 |
| 88 | Cl 30 | 0.0200 0.0000 −0.0000 | 0.30 | 1.778 | 16 |
| 89 | Cl 30 | 0.0079 0.0184 0.0000 | 0.65 | 4.671 | 19 |
| 90 | Cl 30 | 0.0006 0.0063 0.0190 | 0.45 | 3.440 | 16 |
| 91 | Cl 31 | 0.0200 0.0000 −0.0000 | 0.35 | 1.624 | 18 |
| 92 | Cl 31 | 0.0079 0.0184 0.0000 | 0.34 | 1.941 | 17 |
| 93 | Cl 31 | 0.0006 0.0063 0.0190 | 0.31 | 3.699 | 18 |
| 94 | Cl 32 | 0.0200 0.0000 −0.0000 | 0.16 | 1.123 | 17 |
| 95 | Cl 32 | 0.0079 0.0184 0.0000 | 1.09 | 5.008 | 18 |
| 96 | Cl 32 | 0.0006 0.0063 0.0190 | 0.87 | 4.184 | 19 |
| 97 | Cl 33 | 0.0200 0.0000 −0.0000 | 1.21 | 5.964 | 17 |
| 98 | Cl 33 | 0.0079 0.0184 0.0000 | 0.58 | 2.374 | 16 |
| 99 | Cl 33 | 0.0006 0.0063 0.0190 | 0.16 | 0.992 | 18 |
| 100 | Cl 34 | 0.0200 0.0000 −0.0000 | 1.20 | 6.055 | 20 |
| 101 | Cl 34 | 0.0079 0.0184 0.0000 | 0.45 | 1.848 | 16 |
| 102 | Cl 34 | 0.0006 0.0063 0.0190 | 0.29 | 1.990 | 18 |
| 103 | Cl 35 | 0.0200 0.0000 −0.0000 | 0.50 | 1.764 | 5 |
| 104 | Cl 35 | 0.0079 0.0184 0.0000 | 1.49 | 5.051 | 18 |
| 105 | Cl 35 | 0.0006 0.0063 0.0190 | 1.02 | 3.847 | 14 |
| 106 | Cl 36 | 0.0200 0.0000 −0.0000 | 0.38 | 1.542 | 16 |
| 107 | Cl 36 | 0.0079 0.0184 0.0000 | 0.54 | 2.281 | 19 |
| 108 | Cl 36 | 0.0006 0.0063 0.0190 | 1.16 | 3.642 | 16 |
| 109 | Ca 37 | 0.0200 0.0000 −0.0000 | 1.13 | 5.708 | 18 |
| 110 | Ca 37 | 0.0079 0.0184 0.0000 | 1.26 | 6.487 | 16 |
| 111 | Ca 37 | 0.0006 0.0063 0.0190 | 1.42 | 7.100 | 15 |
| 112 | Ca 38 | 0.0200 0.0000 −0.0000 | 1.19 | 5.962 | 15 |
| 113 | Ca 38 | 0.0079 0.0184 0.0000 | 1.15 | 6.024 | 19 |
| 114 | Ca 38 | 0.0006 0.0063 0.0190 | 1.08 | 5.719 | 16 |
| 115 | Ca 39 | 0.0200 0.0000 −0.0000 | 1.20 | 6.174 | 16 |
| 116 | Ca 39 | 0.0079 0.0184 0.0000 | 1.29 | 6.198 | 17 |
| 117 | Ca 39 | 0.0006 0.0063 0.0190 | 1.25 | 5.907 | 19 |
| 118 | Ca 40 | 0.0200 0.0000 −0.0000 | 1.12 | 5.878 | 16 |
| 119 | Ca 40 | 0.0079 0.0184 0.0000 | 1.29 | 6.418 | 17 |
| 120 | Ca 40 | 0.0006 0.0063 0.0190 | 1.30 | 6.669 | 15 |
| 121 | Rb 41 | 0.0200 0.0000 −0.0000 | 0.38 | 2.006 | 16 |
| 122 | Rb 41 | 0.0079 0.0184 0.0000 | 0.32 | 1.449 | 16 |
| 123 | Rb 41 | 0.0006 0.0063 0.0190 | 0.23 | 1.440 | 5 |
| 124 | Rb 42 | 0.0200 0.0000 −0.0000 | 0.27 | 1.355 | 19 |
| 125 | Rb 42 | 0.0079 0.0184 0.0000 | 0.28 | 1.565 | 16 |
| 126 | Rb 42 | 0.0006 0.0063 0.0190 | 0.44 | 1.954 | 16 |
| 127 | Rb 43 | 0.0200 0.0000 −0.0000 | 0.33 | 1.564 | 5 |
| 128 | Rb 43 | 0.0079 0.0184 0.0000 | 0.33 | 1.569 | 19 |
| 129 | Rb 43 | 0.0006 0.0063 0.0190 | 0.28 | 1.680 | 16 |
| 130 | Rb 44 | 0.0200 0.0000 −0.0000 | 0.52 | 2.077 | 19 |
| 131 | Rb 44 | 0.0079 0.0184 0.0000 | 0.36 | 1.523 | 19 |
| 132 | Rb 44 | 0.0006 0.0063 0.0190 | 0.29 | 1.360 | 16 |
| 133 | Rb 45 | 0.0200 0.0000 −0.0000 | 0.50 | 2.188 | 17 |
| 134 | Rb 45 | 0.0079 0.0184 0.0000 | 0.34 | 1.522 | 20 |
| 135 | Rb 45 | 0.0006 0.0063 0.0190 | 0.25 | 1.427 | 17 |
| 136 | Rb 46 | 0.0200 0.0000 −0.0000 | 0.26 | 1.304 | 15 |
| 137 | Rb 46 | 0.0079 0.0184 0.0000 | 0.28 | 1.495 | 19 |
| 138 | Rb 46 | 0.0006 0.0063 0.0190 | 0.38 | 1.626 | 20 |
| 139 | Rb 47 | 0.0200 0.0000 −0.0000 | 0.17 | 1.391 | 18 |
| 140 | Rb 47 | 0.0079 0.0184 0.0000 | 0.26 | 1.502 | 16 |
| 141 | Rb 47 | 0.0006 0.0063 0.0190 | 0.34 | 1.961 | 19 |
| 142 | Rb 48 | 0.0200 0.0000 −0.0000 | 0.31 | 2.046 | 19 |
| 143 | Rb 48 | 0.0079 0.0184 0.0000 | 0.26 | 1.602 | 18 |
| 144 | Rb 48 | 0.0006 0.0063 0.0190 | 0.33 | 1.645 | 18 |
| 145 | Rb 49 | 0.0200 0.0000 −0.0000 | 0.46 | 2.093 | 16 |
| 146 | Rb 49 | 0.0079 0.0184 0.0000 | 0.31 | 1.575 | 16 |
| 147 | Rb 49 | 0.0006 0.0063 0.0190 | 0.32 | 1.531 | 18 |
| 148 | Rb 50 | 0.0200 0.0000 −0.0000 | 0.27 | 1.362 | 18 |
| 149 | Rb 50 | 0.0079 0.0184 0.0000 | 0.30 | 1.527 | 16 |
| 150 | Rb 50 | 0.0006 0.0063 0.0190 | 0.37 | 1.729 | 19 |
| 151 | Rb 51 | 0.0200 0.0000 −0.0000 | 0.29 | 1.196 | 19 |
| 152 | Rb 51 | 0.0079 0.0184 0.0000 | 0.33 | 1.495 | 16 |
| 153 | Rb 51 | 0.0006 0.0063 0.0190 | 0.33 | 1.833 | 21 |
| 154 | Rb 52 | 0.0200 0.0000 −0.0000 | 0.38 | 2.196 | 19 |
| 155 | Rb 52 | 0.0079 0.0184 0.0000 | 0.30 | 1.542 | 19 |
| 156 | Rb 52 | 0.0006 0.0063 0.0190 | 0.28 | 1.422 | 15 |
| 157 | Sr 53 | 0.0200 0.0000 −0.0000 | 1.17 | 5.981 | 16 |
| 158 | Sr 53 | 0.0079 0.0184 0.0000 | 1.26 | 6.506 | 17 |
| 159 | Sr 53 | 0.0006 0.0063 0.0190 | 1.23 | 6.730 | 19 |
| 160 | Sr 54 | 0.0200 0.0000 −0.0000 | 1.09 | 5.876 | 19 |
| 161 | Sr 54 | 0.0079 0.0184 0.0000 | 1.38 | 6.624 | 20 |
| 162 | Sr 54 | 0.0006 0.0063 0.0190 | 1.43 | 6.263 | 16 |
| 163 | Sr 55 | 0.0200 0.0000 −0.0000 | 1.21 | 5.828 | 19 |
| 164 | Sr 55 | 0.0079 0.0184 0.0000 | 1.27 | 6.386 | 15 |
| 165 | Sr 55 | 0.0006 0.0063 0.0190 | 1.40 | 6.659 | 5 |
| 166 | Sr 56 | 0.0200 0.0000 −0.0000 | 1.22 | 5.932 | 18 |
| 167 | Sr 56 | 0.0079 0.0184 0.0000 | 1.31 | 6.448 | 16 |
| 168 | Sr 56 | 0.0006 0.0063 0.0190 | 1.15 | 6.302 | 18 |
| 169 | Cd 57 | 0.0200 0.0000 −0.0000 | 1.14 | 5.737 | 16 |
| 170 | Cd 57 | 0.0079 0.0184 0.0000 | 1.25 | 6.277 | 21 |
| 171 | Cd 57 | 0.0006 0.0063 0.0190 | 1.01 | 5.133 | 18 |
| 172 | Cd 58 | 0.0200 0.0000 −0.0000 | 1.08 | 5.428 | 18 |
| 173 | Cd 58 | 0.0079 0.0184 0.0000 | 1.28 | 6.336 | 17 |
| 174 | Cd 58 | 0.0006 0.0063 0.0190 | 1.04 | 5.416 | 17 |
| 175 | Cd 59 | 0.0200 0.0000 −0.0000 | 1.16 | 5.697 | 16 |
| 176 | Cd 59 | 0.0079 0.0184 0.0000 | 1.12 | 5.344 | 19 |
| 177 | Cd 59 | 0.0006 0.0063 0.0190 | 1.20 | 5.640 | 19 |
| 178 | Cd 60 | 0.0200 0.0000 −0.0000 | 1.19 | 6.003 | 17 |
| 179 | Cd 60 | 0.0079 0.0184 0.0000 | 1.09 | 5.483 | 19 |
| 180 | Cd 60 | 0.0006 0.0063 0.0190 | 1.06 | 5.437 | 5 |
| 181 | Cl 1 | −0.0200 −0.0000 0.0000 | 0.35 | 1.506 | 19 |
| 182 | Cl 1 | −0.0079 −0.0184 −0.0000 | 0.43 | 2.314 | 16 |
| 183 | Cl 1 | −0.0006 −0.0063 −0.0190 | 0.79 | 3.965 | 17 |
| 184 | Cl 2 | −0.0200 −0.0000 0.0000 | 1.25 | 6.083 | 18 |
| 185 | Cl 2 | −0.0079 −0.0184 −0.0000 | 0.38 | 1.950 | 18 |
| 186 | Cl 2 | −0.0006 −0.0063 −0.0190 | 0.24 | 2.107 | 20 |
| 187 | Cl 3 | −0.0200 −0.0000 0.0000 | 1.21 | 6.175 | 16 |
| 188 | Cl 3 | −0.0079 −0.0184 −0.0000 | 0.52 | 2.252 | 21 |
| 189 | Cl 3 | −0.0006 −0.0063 −0.0190 | 0.06 | 1.035 | 17 |
| 190 | Cl 4 | −0.0200 −0.0000 0.0000 | 0.18 | 1.229 | 16 |
| 191 | Cl 4 | −0.0079 −0.0184 −0.0000 | 0.97 | 4.903 | 17 |
| 192 | Cl 4 | −0.0006 −0.0063 −0.0190 | 0.69 | 4.111 | 15 |
| 193 | Cl 5 | −0.0200 −0.0000 0.0000 | 0.35 | 1.588 | 19 |
| 194 | Cl 5 | −0.0079 −0.0184 −0.0000 | 0.50 | 1.762 | 18 |
| 195 | Cl 5 | −0.0006 −0.0063 −0.0190 | 0.47 | 3.616 | 18 |
| 196 | Cl 6 | −0.0200 −0.0000 0.0000 | 0.50 | 2.009 | 16 |
| 197 | Cl 6 | −0.0079 −0.0184 −0.0000 | 1.43 | 5.185 | 18 |
| 198 | Cl 6 | −0.0006 −0.0063 −0.0190 | 1.07 | 3.908 | 18 |
| 199 | Cl 7 | −0.0200 −0.0000 0.0000 | 0.26 | 1.446 | 23 |
| 200 | Cl 7 | −0.0079 −0.0184 −0.0000 | 0.28 | 1.877 | 5 |
| 201 | Cl 7 | −0.0006 −0.0063 −0.0190 | 0.86 | 3.914 | 16 |
| 202 | Cl 8 | −0.0200 −0.0000 0.0000 | 0.27 | 1.263 | 14 |
| 203 | Cl 8 | −0.0079 −0.0184 −0.0000 | 0.73 | 5.321 | 5 |
| 204 | Cl 8 | −0.0006 −0.0063 −0.0190 | 0.59 | 4.121 | 16 |
| 205 | Cl 9 | −0.0200 −0.0000 0.0000 | 1.24 | 6.150 | 16 |
| 206 | Cl 9 | −0.0079 −0.0184 −0.0000 | 0.31 | 2.405 | 19 |
| 207 | Cl 9 | −0.0006 −0.0063 −0.0190 | 0.23 | 0.990 | 18 |
| 208 | Cl 10 | −0.0200 −0.0000 0.0000 | 1.19 | 5.988 | 18 |
| 209 | Cl 10 | −0.0079 −0.0184 −0.0000 | 0.28 | 1.812 | 15 |
| 210 | Cl 10 | −0.0006 −0.0063 −0.0190 | −0.01 | 1.800 | 21 |
| 211 | Cl 11 | −0.0200 −0.0000 0.0000 | 0.33 | 1.734 | 19 |
| 212 | Cl 11 | −0.0079 −0.0184 −0.0000 | 1.03 | 5.089 | 15 |
| 213 | Cl 11 | −0.0006 −0.0063 −0.0190 | 0.79 | 3.769 | 16 |
| 214 | Cl 12 | −0.0200 −0.0000 0.0000 | 0.09 | 1.625 | 19 |
| 215 | Cl 12 | −0.0079 −0.0184 −0.0000 | 0.41 | 2.291 | 16 |
| 216 | Cl 12 | −0.0006 −0.0063 −0.0190 | 0.64 | 3.720 | 20 |
| 217 | Cl 13 | −0.0200 −0.0000 0.0000 | 0.45 | 1.671 | 18 |
| 218 | Cl 13 | −0.0079 −0.0184 −0.0000 | 0.41 | 2.380 | 20 |
| 219 | Cl 13 | −0.0006 −0.0063 −0.0190 | 0.91 | 3.687 | 5 |
| 220 | Cl 14 | −0.0200 −0.0000 0.0000 | 1.16 | 6.056 | 15 |
| 221 | Cl 14 | −0.0079 −0.0184 −0.0000 | 0.51 | 1.804 | 20 |
| 222 | Cl 14 | −0.0006 −0.0063 −0.0190 | 0.67 | 1.708 | 5 |
| 223 | Cl 15 | −0.0200 −0.0000 0.0000 | 1.30 | 6.150 | 17 |
| 224 | Cl 15 | −0.0079 −0.0184 −0.0000 | 0.17 | 2.378 | 17 |
| 225 | Cl 15 | −0.0006 −0.0063 −0.0190 | 0.22 | 1.042 | 19 |
| 226 | Cl 16 | −0.0200 −0.0000 0.0000 | 0.24 | 1.294 | 16 |
| 227 | Cl 16 | −0.0079 −0.0184 −0.0000 | 1.38 | 5.098 | 19 |
| 228 | Cl 16 | −0.0006 −0.0063 −0.0190 | 1.06 | 4.077 | 18 |
| 229 | Cl 17 | −0.0200 −0.0000 0.0000 | 0.52 | 1.703 | 20 |
| 230 | Cl 17 | −0.0079 −0.0184 −0.0000 | 0.59 | 1.954 | 16 |
| 231 | Cl 17 | −0.0006 −0.0063 −0.0190 | 0.58 | 3.685 | 18 |
| 232 | Cl 18 | −0.0200 −0.0000 0.0000 | 0.36 | 1.615 | 14 |
| 233 | Cl 18 | −0.0079 −0.0184 −0.0000 | 1.10 | 5.013 | 20 |
| 234 | Cl 18 | −0.0006 −0.0063 −0.0190 | 0.86 | 3.957 | 20 |
| 235 | Cl 19 | −0.0200 −0.0000 0.0000 | 0.19 | 1.493 | 19 |
| 236 | Cl 19 | −0.0079 −0.0184 −0.0000 | 0.28 | 1.734 | 18 |
| 237 | Cl 19 | −0.0006 −0.0063 −0.0190 | 0.86 | 3.452 | 20 |
| 238 | Cl 20 | −0.0200 −0.0000 0.0000 | 0.34 | 1.382 | 16 |
| 239 | Cl 20 | −0.0079 −0.0184 −0.0000 | 0.70 | 4.658 | 19 |
| 240 | Cl 20 | −0.0006 −0.0063 −0.0190 | 0.68 | 3.704 | 17 |
| 241 | Cl 21 | −0.0200 −0.0000 0.0000 | 1.14 | 5.936 | 18 |
| 242 | Cl 21 | −0.0079 −0.0184 −0.0000 | 0.73 | 2.245 | 20 |
| 243 | Cl 21 | −0.0006 −0.0063 −0.0190 | 0.23 | 1.128 | 17 |
| 244 | Cl 22 | −0.0200 −0.0000 0.0000 | 1.18 | 6.244 | 18 |
| 245 | Cl 22 | −0.0079 −0.0184 −0.0000 | 0.38 | 1.931 | 18 |
| 246 | Cl 22 | −0.0006 −0.0063 −0.0190 | 0.65 | 2.237 | 21 |
| 247 | Cl 23 | −0.0200 −0.0000 0.0000 | 0.25 | 1.681 | 17 |
| 248 | Cl 23 | −0.0079 −0.0184 −0.0000 | 0.63 | 5.000 | 18 |
| 249 | Cl 23 | −0.0006 −0.0063 −0.0190 | 0.40 | 3.730 | 20 |
| 250 | Cl 24 | −0.0200 −0.0000 0.0000 | 0.27 | 1.463 | 18 |
| 251 | Cl 24 | −0.0079 −0.0184 −0.0000 | 0.52 | 2.415 | 19 |
| 252 | Cl 24 | −0.0006 −0.0063 −0.0190 | 0.79 | 4.168 | 20 |
| 253 | Cl 25 | −0.0200 −0.0000 0.0000 | 0.35 | 1.470 | 19 |
| 254 | Cl 25 | −0.0079 −0.0184 −0.0000 | 0.38 | 2.336 | 16 |
| 255 | Cl 25 | −0.0006 −0.0063 −0.0190 | 0.99 | 3.672 | 5 |
| 256 | Cl 26 | −0.0200 −0.0000 0.0000 | 1.29 | 6.122 | 17 |
| 257 | Cl 26 | −0.0079 −0.0184 −0.0000 | 0.56 | 1.942 | 16 |
| 258 | Cl 26 | −0.0006 −0.0063 −0.0190 | 0.34 | 1.916 | 17 |
| 259 | Cl 27 | −0.0200 −0.0000 0.0000 | 1.21 | 5.809 | 17 |
| 260 | Cl 27 | −0.0079 −0.0184 −0.0000 | 0.58 | 2.351 | 16 |
| 261 | Cl 27 | −0.0006 −0.0063 −0.0190 | 0.19 | 1.073 | 20 |
| 262 | Cl 28 | −0.0200 −0.0000 0.0000 | 0.32 | 1.293 | 19 |
| 263 | Cl 28 | −0.0079 −0.0184 −0.0000 | 1.36 | 4.836 | 18 |
| 264 | Cl 28 | −0.0006 −0.0063 −0.0190 | 1.08 | 4.188 | 18 |
| 265 | Cl 29 | −0.0200 −0.0000 0.0000 | 0.27 | 1.421 | 17 |
| 266 | Cl 29 | −0.0079 −0.0184 −0.0000 | 0.42 | 1.863 | 5 |
| 267 | Cl 29 | −0.0006 −0.0063 −0.0190 | 0.73 | 3.997 | 20 |
| 268 | Cl 30 | −0.0200 −0.0000 0.0000 | 0.43 | 1.862 | 18 |
| 269 | Cl 30 | −0.0079 −0.0184 −0.0000 | 1.21 | 4.568 | 19 |
| 270 | Cl 30 | −0.0006 −0.0063 −0.0190 | 0.94 | 3.591 | 21 |
| 271 | Cl 31 | −0.0200 −0.0000 0.0000 | 0.31 | 1.586 | 18 |
| 272 | Cl 31 | −0.0079 −0.0184 −0.0000 | 0.42 | 1.916 | 18 |
| 273 | Cl 31 | −0.0006 −0.0063 −0.0190 | 1.16 | 3.629 | 19 |
| 274 | Cl 32 | −0.0200 −0.0000 0.0000 | 0.28 | 1.112 | 5 |
| 275 | Cl 32 | −0.0079 −0.0184 −0.0000 | 0.93 | 5.178 | 16 |
| 276 | Cl 32 | −0.0006 −0.0063 −0.0190 | 0.80 | 4.145 | 21 |
| 277 | Cl 33 | −0.0200 −0.0000 0.0000 | 1.18 | 6.028 | 19 |
| 278 | Cl 33 | −0.0079 −0.0184 −0.0000 | 0.36 | 2.426 | 18 |
| 279 | Cl 33 | −0.0006 −0.0063 −0.0190 | 0.23 | 0.924 | 18 |
| 280 | Cl 34 | −0.0200 −0.0000 0.0000 | 1.25 | 6.164 | 19 |
| 281 | Cl 34 | −0.0079 −0.0184 −0.0000 | 0.31 | 1.888 | 18 |
| 282 | Cl 34 | −0.0006 −0.0063 −0.0190 | 0.52 | 2.027 | 16 |
| 283 | Cl 35 | −0.0200 −0.0000 0.0000 | 0.22 | 1.801 | 20 |
| 284 | Cl 35 | −0.0079 −0.0184 −0.0000 | 0.58 | 5.222 | 19 |
| 285 | Cl 35 | −0.0006 −0.0063 −0.0190 | 0.45 | 3.668 | 16 |
| 286 | Cl 36 | −0.0200 −0.0000 0.0000 | 0.22 | 1.521 | 15 |
| 287 | Cl 36 | −0.0079 −0.0184 −0.0000 | 0.37 | 2.282 | 21 |
| 288 | Cl 36 | −0.0006 −0.0063 −0.0190 | 0.32 | 3.729 | 16 |
| 289 | Ca 37 | −0.0200 −0.0000 0.0000 | 1.16 | 5.704 | 5 |
| 290 | Ca 37 | −0.0079 −0.0184 −0.0000 | 1.33 | 6.500 | 19 |
| 291 | Ca 37 | −0.0006 −0.0063 −0.0190 | 1.45 | 7.144 | 21 |
| 292 | Ca 38 | −0.0200 −0.0000 0.0000 | 1.14 | 5.960 | 16 |
| 293 | Ca 38 | −0.0079 −0.0184 −0.0000 | 1.26 | 5.998 | 20 |
| 294 | Ca 38 | −0.0006 −0.0063 −0.0190 | 1.19 | 5.713 | 16 |
| 295 | Ca 39 | −0.0200 −0.0000 0.0000 | 1.26 | 6.185 | 20 |
| 296 | Ca 39 | −0.0079 −0.0184 −0.0000 | 1.20 | 6.207 | 18 |
| 297 | Ca 39 | −0.0006 −0.0063 −0.0190 | 1.12 | 5.922 | 17 |
| 298 | Ca 40 | −0.0200 −0.0000 0.0000 | 1.19 | 5.879 | 16 |
| 299 | Ca 40 | −0.0079 −0.0184 −0.0000 | 1.27 | 6.431 | 17 |
| 300 | Ca 40 | −0.0006 −0.0063 −0.0190 | 1.36 | 6.630 | 5 |
| 301 | Rb 41 | −0.0200 −0.0000 0.0000 | 0.41 | 2.008 | 19 |
| 302 | Rb 41 | −0.0079 −0.0184 −0.0000 | 0.27 | 1.503 | 16 |
| 303 | Rb 41 | −0.0006 −0.0063 −0.0190 | 0.34 | 1.421 | 19 |
| 304 | Rb 42 | −0.0200 −0.0000 0.0000 | 0.29 | 1.364 | 19 |
| 305 | Rb 42 | −0.0079 −0.0184 −0.0000 | 0.33 | 1.541 | 17 |
| 306 | Rb 42 | −0.0006 −0.0063 −0.0190 | 0.30 | 1.953 | 15 |
| 307 | Rb 43 | −0.0200 −0.0000 0.0000 | 0.29 | 1.497 | 18 |
| 308 | Rb 43 | −0.0079 −0.0184 −0.0000 | 0.30 | 1.596 | 20 |
| 309 | Rb 43 | −0.0006 −0.0063 −0.0190 | 0.38 | 1.649 | 16 |
| 310 | Rb 44 | −0.0200 −0.0000 0.0000 | 0.31 | 2.053 | 19 |
| 311 | Rb 44 | −0.0079 −0.0184 −0.0000 | 0.25 | 1.484 | 20 |
| 312 | Rb 44 | −0.0006 −0.0063 −0.0190 | 0.24 | 1.357 | 16 |
| 313 | Rb 45 | −0.0200 −0.0000 0.0000 | 0.37 | 2.202 | 16 |
| 314 | Rb 45 | −0.0079 −0.0184 −0.0000 | 0.28 | 1.543 | 17 |
| 315 | Rb 45 | −0.0006 −0.0063 −0.0190 | 0.30 | 1.408 | 17 |
| 316 | Rb 46 | −0.0200 −0.0000 0.0000 | 0.24 | 1.309 | 17 |
| 317 | Rb 46 | −0.0079 −0.0184 −0.0000 | 0.32 | 1.460 | 20 |
| 318 | Rb 46 | −0.0006 −0.0063 −0.0190 | 0.28 | 1.627 | 18 |
| 319 | Rb 47 | −0.0200 −0.0000 0.0000 | 0.38 | 1.382 | 17 |
| 320 | Rb 47 | −0.0079 −0.0184 −0.0000 | 0.34 | 1.549 | 16 |
| 321 | Rb 47 | −0.0006 −0.0063 −0.0190 | 0.41 | 1.898 | 15 |
| 322 | Rb 48 | −0.0200 −0.0000 0.0000 | 0.52 | 2.055 | 18 |
| 323 | Rb 48 | −0.0079 −0.0184 −0.0000 | 0.38 | 1.539 | 21 |
| 324 | Rb 48 | −0.0006 −0.0063 −0.0190 | 0.30 | 1.656 | 15 |
| 325 | Rb 49 | −0.0200 −0.0000 0.0000 | 0.37 | 2.081 | 19 |
| 326 | Rb 49 | −0.0079 −0.0184 −0.0000 | 0.33 | 1.604 | 21 |
| 327 | Rb 49 | −0.0006 −0.0063 −0.0190 | 0.29 | 1.524 | 19 |
| 328 | Rb 50 | −0.0200 −0.0000 0.0000 | 0.27 | 1.357 | 19 |
| 329 | Rb 50 | −0.0079 −0.0184 −0.0000 | 0.29 | 1.475 | 19 |
| 330 | Rb 50 | −0.0006 −0.0063 −0.0190 | 0.33 | 1.770 | 17 |
| 331 | Rb 51 | −0.0200 −0.0000 0.0000 | 0.19 | 1.157 | 19 |
| 332 | Rb 51 | −0.0079 −0.0184 −0.0000 | 0.28 | 1.509 | 20 |
| 333 | Rb 51 | −0.0006 −0.0063 −0.0190 | 0.39 | 1.775 | 18 |
| 334 | Rb 52 | −0.0200 −0.0000 0.0000 | 0.50 | 2.184 | 18 |
| 335 | Rb 52 | −0.0079 −0.0184 −0.0000 | 0.32 | 1.513 | 16 |
| 336 | Rb 52 | −0.0006 −0.0063 −0.0190 | 0.28 | 1.416 | 18 |
| 337 | Sr 53 | −0.0200 −0.0000 0.0000 | 1.22 | 5.987 | 18 |
| 338 | Sr 53 | −0.0079 −0.0184 −0.0000 | 1.34 | 6.508 | 15 |
| 339 | Sr 53 | −0.0006 −0.0063 −0.0190 | 1.45 | 6.651 | 20 |
| 340 | Sr 54 | −0.0200 −0.0000 0.0000 | 1.27 | 5.862 | 19 |
| 341 | Sr 54 | −0.0079 −0.0184 −0.0000 | 1.28 | 6.634 | 5 |
| 342 | Sr 54 | −0.0006 −0.0063 −0.0190 | 1.07 | 6.317 | 19 |
| 343 | Sr 55 | −0.0200 −0.0000 0.0000 | 1.13 | 5.835 | 19 |
| 344 | Sr 55 | −0.0079 −0.0184 −0.0000 | 1.26 | 6.414 | 16 |
| 345 | Sr 55 | −0.0006 −0.0063 −0.0190 | 1.27 | 6.679 | 20 |
| 346 | Sr 56 | −0.0200 −0.0000 0.0000 | 1.17 | 5.952 | 20 |
| 347 | Sr 56 | −0.0079 −0.0184 −0.0000 | 1.27 | 6.454 | 19 |
| 348 | Sr 56 | −0.0006 −0.0063 −0.0190 | 1.37 | 6.280 | 19 |
| 349 | Cd 57 | −0.0200 −0.0000 0.0000 | 1.13 | 5.656 | 17 |
| 350 | Cd 57 | −0.0079 −0.0184 −0.0000 | 1.28 | 6.349 | 18 |
| 351 | Cd 57 | −0.0006 −0.0063 −0.0190 | 1.04 | 5.100 | 17 |
| 352 | Cd 58 | −0.0200 −0.0000 0.0000 | 1.08 | 5.438 | 16 |
| 353 | Cd 58 | −0.0079 −0.0184 −0.0000 | 1.21 | 6.273 | 17 |
| 354 | Cd 58 | −0.0006 −0.0063 −0.0190 | 1.13 | 5.541 | 15 |
| 355 | Cd 59 | −0.0200 −0.0000 0.0000 | 1.11 | 5.691 | 17 |
| 356 | Cd 59 | −0.0079 −0.0184 −0.0000 | 1.03 | 5.402 | 20 |
| 357 | Cd 59 | −0.0006 −0.0063 −0.0190 | 1.02 | 5.448 | 18 |
| 358 | Cd 60 | −0.0200 −0.0000 0.0000 | 1.19 | 5.919 | 20 |
| 359 | Cd 60 | −0.0079 −0.0184 −0.0000 | 1.09 | 5.453 | 15 |
| 360 | Cd 60 | −0.0006 −0.0063 −0.0190 | 1.09 | 5.288 | 16 |

## The run that the report quotes

```
DAV:  15    -0.742187645554E+03    0.26991E-04   -0.38981E-05   840   0.191E-02    0.429E-01
DAV:  16    -0.742187633325E+03    0.12229E-04   -0.27878E-05   832   0.131E-02    0.285E-01
DAV:  17    -0.742187630632E+03    0.26928E-05   -0.92754E-06   688   0.739E-03    0.249E-01
DAV:  18    -0.742187625842E+03    0.47899E-05   -0.26192E-06   512   0.723E-03    0.156E-01
DAV:  19    -0.742187623043E+03    0.27991E-05   -0.21934E-06   464   0.707E-03    0.111E-01
DAV:  20    -0.742187618248E+03    0.47956E-05   -0.11554E-05   712   0.110E-02    0.836E-02
DAV:  21    -0.742187618763E+03   -0.51564E-06   -0.58750E-06   544   0.693E-03
   1 F= -.74218762E+03 E0= -.74218762E+03  d E =-.112128E-14
```

```
  FREE ENERGIE OF THE ION-ELECTRON SYSTEM (eV)
  ---------------------------------------------------
  free  energy   TOTEN  =      -742.18761876 eV

  energy  without entropy=     -742.18761876  energy(sigma->0) =     -742.18761876
 POSITION                                       TOTAL-FORCE (eV/Angst)
 -----------------------------------------------------------------------------------
      7.65288     11.38763     11.70968         0.001747     -0.002405      0.001092
     10.82508     13.19334     10.17041         0.001018     -0.000872     -0.007813
      5.47681      5.26887     12.13235         0.001945      0.002747     -0.007231
     12.73381      8.12458      1.47743        -0.007291     -0.025991     -0.018218
      7.62156      7.57598      9.56891         0.001372      0.005103     -0.012042
     12.99777     10.50985      8.85248         0.004393      0.020039      0.011303
     14.00287     16.12307     14.01452         0.006444      0.004118     -0.037757
      8.63437     10.72497      7.88371         0.000144     -0.017357     -0.004467
     11.00715      6.53379     11.55909        -0.000890     -0.011167      0.005713
     10.90414     10.51754     13.58444         0.001210     -0.002469     -0.017771
      8.14019      8.51817      0.77405        -0.000577      0.002309      0.000739
     13.96939     12.21203     11.98808        -0.011819      0.004519     -0.003239
      2.12923      4.38899      2.22079         0.005621     -0.004172      0.007464
      5.18961      6.04923      0.61460        -0.004148      0.009608      0.014071
      5.22987     10.10634      2.65087         0.000962     -0.017895      0.001182
      7.47914      5.90702      6.29349        -0.000793      0.020045      0.007230
      2.10976      0.31369      0.13644         0.007755      0.007649     -0.012353
      7.94985      8.06732     13.58394         0.001312      0.002083      0.001123
      8.44627      9.14119      4.55526        -0.006119     -0.001454      0.007765
      3.36593      8.35219     12.74879         0.003152     -0.012948      0.001618
     10.50227     11.22759      2.07393        -0.004056      0.015125     -0.009953
      5.27612      3.41273      4.02714        -0.005058      0.002467      0.009719
      3.09092      6.03567      5.43508        -0.003151     -0.020097     -0.013205
      8.47154      5.23248      2.55187        -0.001012      0.003905     -0.005203
     12.71633     13.72631      7.03991         0.002804     -0.004479      0.017810
     10.81781      3.66807      5.37215         0.004382      0.009545     -0.004703
     10.56945      7.62327      7.33342         0.001198      0.004731     -0.001767
      7.59841     15.34420     11.00206         0.002535      0.019566      0.007419
     12.71481      9.89511      4.89318         0.006538      0.008611     -0.042086
      7.55343     12.93602      3.85835         0.003005      0.014406      0.005669
      3.40111      6.67127      9.40623        -0.000510      0.000494      0.025081
      8.48497      1.28289      3.18335        -0.002343     -0.031430     -0.012718
      5.51095      8.98788      6.84217         0.001168     -0.007152      0.005539
      5.29736     12.84460      8.81809         0.001219     -0.004028      0.009200
      8.58015      3.63212     10.11572        -0.006915     -0.020844     -0.004462
      3.36228      2.77007      7.10840        -0.004149     -0.002701     -0.019793
     13.15820     10.64153      2.32964         0.003653      0.044847      0.136178
     13.55226     10.63027     14.18660        -0.000467     -0.004211     -0.001841
      7.85958     10.68185      2.36189        -0.000885     -0.002893     -0.000667
      7.84498      5.93323      0.03369         0.001789     -0.001979      0.003352
      5.71454      4.48807      8.66905         0.000118     -0.001881      0.002056
     11.23415     14.08457     13.26765        -0.005604     -0.000489     -0.009954
     10.36431      9.56318     10.47140        -0.000593     -0.000518      0.000682
     10.40749      2.54091      0.82547        -0.005272      0.000063      0.002618
      5.77688     13.99258     13.37861         0.002376     -0.002231     -0.001156
      5.71002      7.05223      3.72745        -0.000973      0.001805     -0.000792
      4.78784      2.41278      0.97106         0.005051      0.000156      0.004190
     10.33333     12.07763      5.45945         0.010302     -0.001025     -0.002623
     10.86311      6.96057      3.90958        -0.002620      0.002510      0.002984
     11.24545      4.62873      8.47638         0.000084      0.000035     -0.002681
      4.96167     11.98925      5.67137        -0.007707     -0.002136     -0.002690
      5.21806      9.65449     10.35452         0.002893     -0.001056     -0.002116
      8.23684      5.90287     11.78770        -0.001456      0.008733     -0.004443
      8.02438      3.56302      4.79511         0.005577     -0.012098     -0.011729
     13.34541      8.28330      7.13946        -0.004373      0.007041     -0.013079
      8.07285     13.02782      9.43033        -0.001350     -0.001186      0.002867
     13.35439     12.99949      9.51237        -0.000126     -0.000728     -0.005076
      8.04442      8.33075      7.06118        -0.000510     -0.001099      0.001007
      2.94500      5.89023     11.88136        -0.001291     -0.001665     -0.005369
      2.74907      3.55966      4.65324         0.000295      0.000395      0.003327
 -----------------------------------------------------------------------------------
    total drift:                                0.001600      0.000750      0.002883
```

## Frequencies at the wave vectors that the supercell holds, in THz
